# A search under pressure: Be6Si2SeCl24

DFT here is VASP in r²SCAN+rVV10.

S1 at 1 GPa, as DFT relaxed it:
P1; a 5.923, b 11.355, c 11.712, α 73.8, β 77.4, γ 79.7
Be 0.238 0.963 0.044
Be 0.734 0.442 0.562
Be 0.561 0.613 0.390
Be 0.712 0.117 0.010
Be 0.925 0.262 0.723
Be 0.399 0.782 0.218
Si 0.223 0.468 0.040
Si 0.887 0.796 0.709
Se 0.267 0.128 0.346
Cl 0.941 0.962 0.988
Cl 0.779 0.457 0.379
Cl 0.064 0.318 0.141
Cl 0.403 0.111 0.958
Cl 0.005 0.620 0.065
Cl 0.676 0.125 0.181
Cl 0.523 0.465 0.096
Cl 0.173 0.937 0.231
Cl 0.267 0.627 0.323
Cl 0.141 0.124 0.694
Cl 0.431 0.977 0.468
Cl 0.690 0.770 0.285
Cl 0.912 0.129 0.445
Cl 0.946 0.793 0.532
Cl 0.363 0.279 0.394
Cl 0.508 0.601 0.568
Cl 0.610 0.286 0.660
Cl 0.449 0.801 0.038
Cl 0.742 0.643 0.809
Cl 0.028 0.434 0.622
Cl 0.667 0.948 0.731
Cl 0.285 0.461 0.867
Cl 0.193 0.796 0.757
Cl 0.838 0.272 0.901
Be has 4 Cl at 1.90–2.10 Å; Si has 4 Cl at 2.01–2.04 Å; Se has 3 Cl at 2.14–2.17 Å (and the next at 2.75).

VASP's OSZICAR for S1 at 1 GPa, and the stress from its OUTCAR, to which the script adds a correction for the finite basis (the Pulay stress):
       N       E                     dE             d eps       ncg     rms          rms(c)
DAV:   1    -0.242244768522E+03   -0.24224E+03   -0.56176E+00  3656   0.864E+00    0.477E+00
DAV:   2    -0.242220631494E+03    0.24137E-01   -0.24227E-01  3960   0.139E+00    0.306E+00
DAV:   3    -0.242211699743E+03    0.89318E-02   -0.65085E-02  3840   0.870E-01    0.643E-01
DAV:   4    -0.242213467998E+03   -0.17683E-02   -0.24244E-02  4040   0.424E-01    0.282E-01
DAV:   5    -0.242212931661E+03    0.53634E-03   -0.17793E-03  4024   0.125E-01    0.195E-01
DAV:   6    -0.242212705692E+03    0.22597E-03   -0.76791E-04  4016   0.712E-02    0.736E-02
DAV:   7    -0.242212637285E+03    0.68407E-04   -0.22895E-04  4160   0.475E-02    0.439E-02
DAV:   8    -0.242212611825E+03    0.25460E-04   -0.87978E-05  4144   0.386E-02    0.252E-02
DAV:   9    -0.242212608833E+03    0.29920E-05   -0.73446E-05  4240   0.259E-02
   1 F= -.24221261E+03 E0= -.24221261E+03  d E =-.927689E-15
  in kB       9.69189     9.64262     9.66688    -0.02006     0.03930    -0.02374
  external pressure =        9.67 kB  Pullay stress =        0.00 kB

S2 at 1 GPa, as DFT relaxed it:
P1; a 5.980, b 9.302, c 13.988, α 76.9, β 87.0, γ 79.2
Be 0.419 0.501 0.884
Be 0.252 0.501 0.719
Be 0.083 0.497 0.550
Be 0.918 0.496 0.384
Be 0.755 0.496 0.217
Be 0.589 0.497 0.050
Si 0.076 0.997 0.040
Si 0.411 0.995 0.372
Se 0.466 0.034 0.683
Cl 0.535 0.664 0.929
Cl 0.473 0.332 0.006
Cl 0.090 0.552 0.840
Cl 0.578 0.448 0.762
Cl 0.163 0.920 0.756
Cl 0.896 0.048 0.158
Cl 0.675 0.824 0.670
Cl 0.019 0.175 0.925
Cl 0.194 0.663 0.595
Cl 0.131 0.334 0.677
Cl 0.757 0.554 0.505
Cl 0.244 0.438 0.432
Cl 0.315 0.817 0.337
Cl 0.718 0.180 0.591
Cl 0.218 0.044 0.489
Cl 0.584 0.055 0.822
Cl 0.869 0.661 0.262
Cl 0.804 0.331 0.340
Cl 0.428 0.551 0.172
Cl 0.915 0.441 0.096
Cl 0.977 0.819 0.006
Cl 0.357 0.174 0.259
Cl 0.411 0.947 0.072
Cl 0.742 0.946 0.408
Be has 4 Cl at 2.01–2.05 Å; Si has 4 Cl at 2.01–2.03 Å; Se has 4 Cl at 2.16–2.36 Å.

VASP's OSZICAR for S2 at 1 GPa, and the stress from its OUTCAR, to which the script adds a correction for the finite basis (the Pulay stress):
       N       E                     dE             d eps       ncg     rms          rms(c)
DAV:   1    -0.242272435693E+03   -0.24227E+03   -0.57296E+00  4216   0.852E+00    0.482E+00
DAV:   2    -0.242240103096E+03    0.32333E-01   -0.16984E-01  4624   0.125E+00    0.298E+00
DAV:   3    -0.242236551985E+03    0.35511E-02   -0.82368E-02  4384   0.818E-01    0.484E-01
DAV:   4    -0.242236524370E+03    0.27615E-04   -0.14503E-02  4696   0.367E-01    0.267E-01
DAV:   5    -0.242236202472E+03    0.32190E-03   -0.25791E-03  4576   0.128E-01    0.181E-01
DAV:   6    -0.242236155736E+03    0.46735E-04   -0.39604E-04  4728   0.561E-02    0.737E-02
DAV:   7    -0.242236093396E+03    0.62340E-04   -0.18662E-04  5120   0.540E-02    0.324E-02
DAV:   8    -0.242236095904E+03   -0.25080E-05   -0.13121E-04  4672   0.290E-02    0.257E-02
DAV:   9    -0.242236092905E+03    0.29991E-05   -0.12002E-05  2920   0.116E-02
   1 F= -.24223609E+03 E0= -.24223609E+03  d E =-.347114E-19
  in kB       9.60470     9.57890     9.67180    -0.00614    -0.13002     0.05683
  external pressure =        9.62 kB  Pullay stress =        0.00 kB

S6 at 1 GPa, as DFT relaxed it:
P1; a 5.937, b 9.343, c 13.811, α 76.7, β 88.0, γ 78.8
Be 0.415 0.494 0.886
Be 0.244 0.496 0.715
Be 0.083 0.485 0.538
Be 0.638 0.365 0.464
Be 0.756 0.508 0.226
Be 0.586 0.489 0.058
Si 0.070 0.992 0.037
Si 0.409 0.982 0.368
Se 0.431 0.024 0.682
Cl 0.530 0.657 0.929
Cl 0.468 0.327 0.006
Cl 0.082 0.550 0.836
Cl 0.573 0.444 0.760
Cl 0.149 0.918 0.751
Cl 0.888 0.047 0.153
Cl 0.660 0.822 0.666
Cl 0.013 0.172 0.919
Cl 0.173 0.656 0.588
Cl 0.132 0.325 0.673
Cl 0.747 0.541 0.503
Cl 0.291 0.422 0.433
Cl 0.301 0.809 0.334
Cl 0.725 0.186 0.578
Cl 0.218 0.034 0.487
Cl 0.575 0.050 0.816
Cl 0.857 0.674 0.254
Cl 0.796 0.318 0.342
Cl 0.419 0.546 0.174
Cl 0.913 0.434 0.103
Cl 0.968 0.819 0.998
Cl 0.349 0.165 0.256
Cl 0.408 0.939 0.071
Cl 0.742 0.931 0.408
Be has 4 Cl at 1.89–2.10 Å; Si has 4 Cl at 2.00–2.06 Å; Se has 3 Cl at 2.15–2.19 Å (and the next at 2.70).

VASP's OSZICAR for S6 at 1 GPa, and the stress from its OUTCAR, to which the script adds a correction for the finite basis (the Pulay stress):
       N       E                     dE             d eps       ncg     rms          rms(c)
DAV:   1    -0.242155912127E+03   -0.24216E+03   -0.55980E+00  4304   0.872E+00    0.471E+00
DAV:   2    -0.242136051729E+03    0.19860E-01   -0.30695E-01  4632   0.156E+00    0.309E+00
DAV:   3    -0.242125238226E+03    0.10814E-01   -0.57848E-02  4584   0.899E-01    0.797E-01
DAV:   4    -0.242127507388E+03   -0.22692E-02   -0.30104E-02  4720   0.472E-01    0.295E-01
DAV:   5    -0.242126934540E+03    0.57285E-03   -0.24924E-03  4672   0.143E-01    0.211E-01
DAV:   6    -0.242126655196E+03    0.27934E-03   -0.80157E-04  4696   0.730E-02    0.875E-02
DAV:   7    -0.242126542610E+03    0.11259E-03   -0.32213E-04  4784   0.585E-02    0.486E-02
DAV:   8    -0.242126519673E+03    0.22936E-04   -0.14849E-04  4912   0.452E-02    0.346E-02
DAV:   9    -0.242126519700E+03   -0.27088E-07   -0.84654E-05  4656   0.231E-02
   1 F= -.24212652E+03 E0= -.24212652E+03  d E =-.371031E-25
  in kB       9.70237     9.61783     9.67649     0.01829    -0.19090     0.03252
  external pressure =        9.67 kB  Pullay stress =        0.00 kB

SeCl4 at 1 GPa, as DFT relaxed it:
C2/c; a 15.873, b 9.754, c 14.239, α 90.0, β 116.8, γ 90.0
Se 8f 0.643 0.523 0.821
Se 8f 0.001 0.729 0.893
Cl 8f 0.745 0.517 0.988
Cl 8f 0.744 0.507 0.755
Cl 8f 0.630 0.750 0.811
Cl 8f 0.133 0.744 0.817
Cl 8f 0.500 0.509 0.878
Cl 8f 0.000 0.505 0.876
Cl 8f 0.887 0.744 0.938
Cl 8f 0.618 0.242 0.051
Se has 3 Cl at 2.18–2.22 Å (and the next at 2.72).

VASP's OSZICAR for SeCl4 at 1 GPa, and the stress from its OUTCAR, to which the script adds a correction for the finite basis (the Pulay stress):
       N       E                     dE             d eps       ncg     rms          rms(c)
DAV:   1    -0.317172025009E+03   -0.31717E+03   -0.62050E+00  3784   0.817E+00    0.435E+00
DAV:   2    -0.317126883322E+03    0.45142E-01   -0.12259E-01  4248   0.118E+00    0.245E+00
DAV:   3    -0.317136795523E+03   -0.99122E-02   -0.10575E-01  4216   0.698E-01    0.523E-01
DAV:   4    -0.317135244125E+03    0.15514E-02   -0.11300E-02  4096   0.351E-01    0.271E-01
DAV:   5    -0.317135458493E+03   -0.21437E-03   -0.32545E-03  4128   0.122E-01    0.105E-01
DAV:   6    -0.317135488475E+03   -0.29981E-04   -0.16128E-04  4456   0.346E-02    0.326E-02
DAV:   7    -0.317135492071E+03   -0.35961E-05   -0.16383E-05  2496   0.111E-02
   1 F= -.31713549E+03 E0= -.31713549E+03  d E =-.512069E-15
  in kB       9.92719    10.06059     9.76313     0.00000     0.00000    -0.02209
  external pressure =        9.92 kB  Pullay stress =        0.00 kB

BeCl2 at 1 GPa, as DFT relaxed it:
I41/acd (origin choice 1); a 10.141, b 10.141, c 18.200, α 90.0, β 90.0, γ 90.0
Be 32g 0.125 0.601 0.187
Cl 16e 0.210 0.250 0.375
Cl 16d 0.500 0.000 0.379
Cl 32g 0.231 0.023 0.499
Be has 4 Cl at 2.02–2.03 Å.

VASP's OSZICAR for BeCl2 at 1 GPa, and the stress from its OUTCAR, to which the script adds a correction for the finite basis (the Pulay stress):
       N       E                     dE             d eps       ncg     rms          rms(c)
DAV:   1    -0.334168597724E+03   -0.33417E+03   -0.82355E+00  2408   0.846E+00    0.487E+00
DAV:   2    -0.334160415747E+03    0.81820E-02   -0.13491E-01  2840   0.921E-01    0.263E+00
DAV:   3    -0.334155350506E+03    0.50652E-02   -0.43247E-02  2632   0.493E-01    0.620E-01
DAV:   4    -0.334156511854E+03   -0.11613E-02   -0.34326E-03  2888   0.147E-01    0.124E-01
DAV:   5    -0.334156390181E+03    0.12167E-03   -0.53941E-04  2768   0.484E-02    0.548E-02
DAV:   6    -0.334156401504E+03   -0.11324E-04   -0.70136E-05  2744   0.185E-02
   1 F= -.33415640E+03 E0= -.33415640E+03  d E =-.571214E-11
  in kB       9.61060     9.61060     9.96184     0.00000     0.00000    -0.00000
  external pressure =        9.73 kB  Pullay stress =        0.00 kB

SiCl4 at 1 GPa, as DFT relaxed it:
Pa-3; a 9.992, b 9.992, c 9.992, α 90.0, β 90.0, γ 90.0
Si 8c 0.370 0.630 0.130
Cl 8c 0.254 0.754 0.746
Cl 24d 0.747 0.483 0.990
Si has 4 Cl at 2.02 Å.

VASP's OSZICAR for SiCl4 at 1 GPa, and the stress from its OUTCAR, to which the script adds a correction for the finite basis (the Pulay stress):
       N       E                     dE             d eps       ncg     rms          rms(c)
DAV:   1    -0.312407913526E+03   -0.31241E+03   -0.70826E+00  1464   0.848E+00    0.697E+00
DAV:   2    -0.312362653770E+03    0.45260E-01   -0.19320E-01  1584   0.106E+00    0.463E+00
DAV:   3    -0.312360746149E+03    0.19076E-02   -0.90367E-02  1592   0.641E-01    0.245E-01
DAV:   4    -0.312359744930E+03    0.10012E-02   -0.63594E-03  1632   0.213E-01    0.186E-01
DAV:   5    -0.312359731418E+03    0.13512E-04   -0.91218E-04  1688   0.650E-02    0.117E-01
DAV:   6    -0.312359777728E+03   -0.46310E-04   -0.13602E-04  1680   0.290E-02    0.389E-02
DAV:   7    -0.312359782110E+03   -0.43817E-05   -0.23364E-05  1176   0.144E-02
   1 F= -.31235978E+03 E0= -.31235978E+03  d E =-.120309E-12
  in kB       9.65930     9.65930     9.65930    -0.00000    -0.00000    -0.00000
  external pressure =        9.66 kB  Pullay stress =        0.00 kB
